# More states and competing phases in DFT: CaSm5Po4P3

DFT here is VASP in r²SCAN+rVV10.

Sm5Po7, as DFT relaxed it:
C2/m; a 14.788, b 4.398, c 13.672, α 90.0, β 104.3, γ 90.0
Sm 4i 0.616 0.500 0.424
Sm 4i 0.800 0.500 0.187
Sm 2a 0.000 0.000 0.000
Po 4i 0.757 0.500 0.651
Po 4i 0.963 0.000 0.217
Po 4i 0.661 0.000 0.049
Po 2d 0.000 0.500 0.500
Sm has 6 or 7 Po at 3.12–3.42 Å.

The relaxation of Sm5Po7 on the coarser k-mesh, printed by the script:
step   energy/eV  volume/Å³  force/(eV/Å)  pressure/GPa  cycles
   1  -575.32091    436.039        0.1164        -0.623       9
   2  -575.27655    427.359        0.3269         0.451      10
   3  -575.26448    423.673        0.5653         1.084      10
   4  -575.28898    433.734        0.3359         -0.39      11
   5  -575.33159     428.33        0.2261         0.364      10
   6  -575.28613    427.242        0.3475          0.46      10
   7  -575.29943    432.554        0.3267        -0.265      10
   8  -575.27071     433.65        0.4368        -0.318      10
   9  -575.31619    433.501        0.3709        -0.306      10
  10  -575.33995    431.398        0.1377         -0.06      10
  11  -575.33328    430.353        0.1884        -0.071      10
  12   -575.3521    431.596        0.1897        -0.071      10
  13  -575.35331    429.516        0.1023         0.139      11
  14  -575.35817    430.741         0.064        -0.026      10
  15  -575.35915    430.877        0.0412         0.008      11
  16  -575.35981    430.739        0.0067        -0.001      11

VASP's OSZICAR for Sm5Po7, on the final 8×5×3 k-mesh:
       N       E                     dE             d eps       ncg     rms          rms(c)
DAV:   1    -0.575342790195E+03   -0.57534E+03   -0.38100E+00 17864   0.154E+01    0.111E+00
DAV:   2    -0.575349668971E+03   -0.68788E-02   -0.25131E-01 22184   0.362E+00    0.758E-01
DAV:   3    -0.575348734574E+03    0.93440E-03   -0.59127E-02 21304   0.117E+00    0.303E-01
DAV:   4    -0.575350413348E+03   -0.16788E-02   -0.57098E-03 21080   0.602E-01    0.134E-01
DAV:   5    -0.575350320526E+03    0.92822E-04   -0.12377E-03 19624   0.357E-01    0.294E-02
DAV:   6    -0.575350332637E+03   -0.12111E-04   -0.13289E-04 20568   0.874E-02    0.149E-02
DAV:   7    -0.575350335348E+03   -0.27108E-05   -0.17656E-05 14680   0.272E-02
   1 F= -.57535034E+03 E0= -.57534215E+03  d E =-.163761E-01

Sm5Po6, as DFT relaxed it:
C2/m; a 7.793, b 13.429, c 7.758, α 90.0, β 109.7, γ 90.0
Sm 2d 0.500 0.000 0.500
Sm 4g 0.500 0.837 0.000
Sm 4h 0.500 0.674 0.500
Po 4i 0.235 0.000 0.755
Po 8j 0.764 0.158 0.762
Sm has 6 Po at 3.17–3.30 Å.

The relaxation of Sm5Po6 on the coarser k-mesh, printed by the script:
step   energy/eV  volume/Å³  force/(eV/Å)  pressure/GPa  cycles
   1  -515.36113    394.149        0.0671        -1.122       8
   2   -515.3831    386.312         0.236        -0.157      10
   3  -515.33747     377.99        0.4026         0.984      10
   4  -515.32579    381.263         0.457         0.179      10
   5  -515.37569    381.037        0.2725        -0.037      10
   6  -515.39264    381.425        0.2242         0.291      10
   7  -515.27471    378.884        0.5582        -0.081      10
   8  -515.41407    383.025        0.0523         -0.09      10
   9  -515.41186     382.28        0.0692         0.026      11
  10  -515.41477    381.988        0.0204         0.048      10
  11  -515.41521    382.071        0.0163         0.036      10
  12  -515.41539    382.273        0.0045         0.008      12

VASP's OSZICAR for Sm5Po6, on the final 5×5×5 k-mesh:
       N       E                     dE             d eps       ncg     rms          rms(c)
DAV:   1    -0.515448955622E+03   -0.51545E+03   -0.33630E+00 10528   0.142E+01    0.996E-01
DAV:   2    -0.515447619392E+03    0.13362E-02   -0.21538E-01 12624   0.329E+00    0.637E-01
DAV:   3    -0.515446010552E+03    0.16088E-02   -0.95573E-02 12592   0.144E+00    0.222E-01
DAV:   4    -0.515445036618E+03    0.97393E-03   -0.13336E-02 12464   0.935E-01    0.179E-01
DAV:   5    -0.515445380245E+03   -0.34363E-03   -0.15241E-03 11016   0.343E-01    0.502E-02
DAV:   6    -0.515445253442E+03    0.12680E-03   -0.40622E-04 12344   0.111E-01    0.217E-02
DAV:   7    -0.515445256863E+03   -0.34212E-05   -0.54839E-05  8176   0.332E-02    0.860E-03
DAV:   8    -0.515445257321E+03   -0.45845E-06   -0.42818E-06  5928   0.241E-02
   1 F= -.51544526E+03 E0= -.51542708E+03  d E =-.363561E-01

Ca3P2, as DFT relaxed it:
C2/m; a 16.952, b 4.463, c 10.751, α 90.0, β 98.3, γ 90.0
Ca 2b 0.000 0.500 0.000
Ca 4i 0.827 0.000 0.027
Ca 4i 0.630 0.500 0.288
Ca 4i 0.972 0.500 0.340
Ca 4i 0.795 0.000 0.372
P 4i 0.682 0.000 0.137
P 4i 0.966 0.000 0.186
P 4i 0.640 0.000 0.483
Ca has 4 to 6 P at 2.72–3.22 Å.

The relaxation of Ca3P2 on the coarser k-mesh, printed by the script:
step   energy/eV  volume/Å³  force/(eV/Å)  pressure/GPa  cycles
   1   -178.3681    409.151        0.0672         -0.78      10
   2   -178.3829     401.01        0.0673         0.051      10
   3  -178.38972    402.436        0.0095         0.011      10

VASP's OSZICAR for Ca3P2, on the final 6×3×2 k-mesh:
       N       E                     dE             d eps       ncg     rms          rms(c)
DAV:   1    -0.178375664085E+03   -0.17838E+03   -0.40177E+00  3608   0.106E+01    0.293E+00
DAV:   2    -0.178397036514E+03   -0.21372E-01   -0.34721E-01  5136   0.401E+00    0.264E+00
DAV:   3    -0.178397537145E+03   -0.50063E-03   -0.15509E-02  4776   0.793E-01    0.206E+00
DAV:   4    -0.178398426953E+03   -0.88981E-03   -0.10664E-02  4688   0.500E-01    0.209E-01
DAV:   5    -0.178398461776E+03   -0.34824E-04   -0.95180E-04  4576   0.196E-01    0.496E-02
DAV:   6    -0.178398458495E+03    0.32811E-05   -0.33674E-05  3896   0.444E-02
   1 F= -.17839846E+03 E0= -.17839846E+03  d E =-.283568E-11

CaP, as DFT relaxed it:
P-62m; a 7.599, b 7.599, c 5.715, α 90.0, β 90.0, γ 120.0
Ca 3g 0.358 0.000 0.500
Ca 3f 0.692 0.000 0.000
P 4h 0.333 0.667 0.200
P 2e 0.000 0.000 0.696
Ca has 6 P at 2.87–2.99 Å; P–P contacts of 2.24–2.29 Å.

The relaxation of CaP on the coarser k-mesh, printed by the script:
step   energy/eV  volume/Å³  force/(eV/Å)  pressure/GPa  cycles
   1  -138.85623    290.223        0.0787        -0.946      11
   2  -138.87197    284.457         0.089         0.191      10
   3  -138.87413     285.04        0.0159         0.027      11
   4  -138.76849     285.04        0.1883         0.063      11
   5   -138.7532    290.779        0.1878        -1.069      13
   6  -138.77765    285.806        0.0108         0.012      11

VASP's OSZICAR for CaP, on the final 4×4×4 k-mesh:
       N       E                     dE             d eps       ncg     rms          rms(c)
DAV:   1    -0.138760398699E+03   -0.13876E+03   -0.33350E+00  2032   0.100E+01    0.233E+00
DAV:   2    -0.138774135839E+03   -0.13737E-01   -0.26544E-01  2608   0.376E+00    0.256E+00
DAV:   3    -0.138776249896E+03   -0.21141E-02   -0.11034E-02  2592   0.767E-01    0.220E+00
DAV:   4    -0.138777573998E+03   -0.13241E-02   -0.13822E-02  2352   0.670E-01    0.245E-01
DAV:   5    -0.138777643549E+03   -0.69551E-04   -0.19694E-03  2392   0.341E-01    0.557E-02
DAV:   6    -0.138777650183E+03   -0.66340E-05   -0.14431E-04  2656   0.798E-02    0.458E-02
DAV:   7    -0.138777645359E+03    0.48237E-05   -0.79536E-06  1616   0.202E-02    0.345E-02
DAV:   8    -0.138777650391E+03   -0.50321E-05   -0.52243E-06  1456   0.176E-02    0.224E-03
DAV:   9    -0.138777650511E+03   -0.11987E-06   -0.11757E-06  1320   0.157E-02
   1 F= -.13877765E+03 E0= -.13877765E+03  d E =-.476093E-27

Sm4PoP3, as DFT relaxed it:
P63/mmc; a 4.174, b 4.174, c 27.926, α 90.0, β 90.0, γ 120.0
Sm 4f 0.667 0.333 0.943
Sm 4e 0.000 0.000 0.829
Po 2c 0.667 0.333 0.750
P 2a 0.000 0.000 0.000
P 4f 0.333 0.667 0.881
Sm has 6 Po/P at 2.82–3.27 Å.

The relaxation of Sm4PoP3 on the coarser k-mesh, printed by the script:
step   energy/eV  volume/Å³  force/(eV/Å)  pressure/GPa  cycles
   1  -435.09054     423.65        0.4608        -0.547       9
   2  -435.06124    415.231        0.5268          1.07      10
   3  -435.13012    420.377        0.2753         0.334      11
   4  -435.14677    421.273         0.009         0.032      10

VASP's OSZICAR for Sm4PoP3, on the final 9×9×2 k-mesh:
       N       E                     dE             d eps       ncg     rms          rms(c)
DAV:   1    -0.435271298362E+03   -0.43527E+03   -0.45470E+00  5808   0.105E+01    0.231E+00
DAV:   2    -0.435277596948E+03   -0.62986E-02   -0.43960E-01  8304   0.424E+00    0.234E+00
DAV:   3    -0.435274050399E+03    0.35465E-02   -0.25688E-02  7528   0.547E-01    0.197E+00
DAV:   4    -0.435272846487E+03    0.12039E-02   -0.24000E-02  7080   0.610E-01    0.113E-01
DAV:   5    -0.435272994374E+03   -0.14789E-03   -0.37376E-03  6584   0.188E-01    0.568E-02
DAV:   6    -0.435272995077E+03   -0.70282E-06   -0.54146E-04  7464   0.927E-02    0.401E-02
DAV:   7    -0.435273002457E+03   -0.73803E-05   -0.70259E-05  5464   0.285E-02    0.124E-02
DAV:   8    -0.435272993431E+03    0.90262E-05   -0.15152E-05  4952   0.200E-02    0.132E-02
DAV:   9    -0.435272999117E+03   -0.56863E-05   -0.27070E-06  3392   0.101E-02    0.243E-03
DAV:  10    -0.435272998781E+03    0.33591E-06   -0.13004E-06  3360   0.120E-02
   1 F= -.43527300E+03 E0= -.43526271E+03  d E =-.205789E-01

SmPoP, as DFT relaxed it:
Pnma; a 5.910, b 5.782, c 18.851, α 90.0, β 90.0, γ 90.0
Sm 4c 0.023 0.750 0.111
Sm 4c 0.475 0.750 0.874
Po 4c 0.022 0.750 0.311
Po 4c 0.476 0.750 0.684
P 8d 0.189 0.948 0.503
Sm has 9 Po/P at 2.88–3.77 Å; P–P contacts of 2.29–2.32 Å.

The relaxation of SmPoP on the coarser k-mesh, printed by the script:
step   energy/eV  volume/Å³  force/(eV/Å)  pressure/GPa  cycles
   1  -804.97124    646.683        0.7793          -0.4      10
   2  -804.96247    659.668        0.7231        -1.264      11
   3  -805.18623    645.472        0.5035         -0.55      10
   4   -805.2988    641.891        0.1903         0.806      10
   5  -805.17589    645.599        0.5902         1.031      11
   6  -805.26717    656.988        0.2556        -0.843      10
   7  -805.31784    652.406        0.1701        -0.135      10
   8  -805.35265    650.305        0.1361        -0.037       9
   9  -805.33555    653.211        0.1653        -0.143      10
  10  -805.35551    649.124        0.0423         0.119      10
  11  -805.36151    650.443        0.0546         0.067       9
  12  -805.36356    650.868        0.0511        -0.062      11
  13  -805.36486    650.421        0.0229         0.019      11
  14  -805.32777    650.421        0.3897         0.353      13
  15  -805.31025    637.476        0.4498         1.113       9
  16  -805.38363     648.85        0.1332        -0.337      11
  17  -805.38776    641.058        0.0948         0.405      10
  18  -805.39946    644.811        0.0595        -0.018      10
  19  -805.39573    644.218        0.0768         0.094      11
  20   -805.4015    644.884         0.041         0.053      10
  21  -805.40232    644.129        0.0398         0.099      11

VASP's OSZICAR for SmPoP, on the final 6×6×2 k-mesh:
       N       E                     dE             d eps       ncg     rms          rms(c)
DAV:   1    -0.805393009148E+03   -0.80539E+03   -0.70882E+00 14256   0.124E+01    0.223E+00
DAV:   2    -0.805418980084E+03   -0.25971E-01   -0.79109E-01 19088   0.403E+00    0.269E+00
DAV:   3    -0.805424125045E+03   -0.51450E-02   -0.38291E-02 17536   0.103E+00    0.271E+00
DAV:   4    -0.805424156329E+03   -0.31284E-04   -0.19847E-03 18576   0.246E-01    0.279E+00
DAV:   5    -0.805656784129E+03   -0.23263E+00   -0.10621E+00 15352   0.456E+00    0.317E+00
DAV:   6    -0.805522033119E+03    0.13475E+00   -0.15393E-01 16168   0.205E+00    0.225E+00
DAV:   7    -0.805473464229E+03    0.48569E-01   -0.52533E-02 15496   0.110E+00    0.176E+00
DAV:   8    -0.805453504629E+03    0.19960E-01   -0.15132E-02 16984   0.501E-01    0.131E+00
DAV:   9    -0.805429439009E+03    0.24066E-01   -0.35327E-02 16128   0.846E-01    0.617E-01
DAV:  10    -0.805426462188E+03    0.29768E-02   -0.10111E-02 16336   0.450E-01    0.329E-01
DAV:  11    -0.805424995388E+03    0.14668E-02   -0.38373E-03 15944   0.268E-01    0.750E-02
DAV:  12    -0.805425110410E+03   -0.11502E-03   -0.22069E-03 16072   0.175E-01    0.748E-02
DAV:  13    -0.805425012718E+03    0.97692E-04   -0.87628E-04 15960   0.143E-01    0.299E-02
DAV:  14    -0.805425021556E+03   -0.88375E-05   -0.64868E-05 11632   0.320E-02    0.335E-02
DAV:  15    -0.805425017998E+03    0.35576E-05   -0.24425E-06  7120   0.159E-02
   1 F= -.80542502E+03 E0= -.80541939E+03  d E =-.112466E-01
